# A search for the voltage window for F2-1: CrGaPRu3O9

Its self-consistent runs, the preliminary ones and those for corrections included. Energies and band edges depend on the cutoff and k-points, and different programs and functionals share no zero
| Program | Functional | Cutoff (eV) | Cell | Å³/atom | k-points | Energy (eV) | Pressure (GPa) | Largest force (eV/Å) |
| --- | --- | --- | --- | --- | --- | --- | --- | --- |
| VASP | r2scan+rvv10 (spin) | 500 | Cr4O6 | 9.773 | 13 | −125.14555 |  | 0.0436 |
| VASP | r2scan+rvv10 (spin) | 600 | Cr4O6 | 9.686 | 10 | −125.20748 | 0.102 | 0.0005 |
| VASP | r2scan+rvv10 | 500 | Cr4O6 | 9.686 | 13 | −117.00098 |  | 1.2994 |
| VASP | r2scan+rvv10 (spin) | 500 | Cr4O6 | 9.686 | 13 | −125.14691 |  | 0.0029 |
| VASP | r2scan+rvv10 (spin) | 500 | Cr4O6 | 9.686 | 13 | −125.13954 |  | 0.4577 |
| VASP | r2scan+rvv10 (spin) | 500 | Cr4O6 | 9.686 | 13 | −125.25606 |  | 0.2017 |
| VASP | r2scan+rvv10 (spin) | 500 | Cr4O6 | 9.686 | 13 | −125.39213 |  | 0.3998 |
| VASP | r2scan+rvv10 (spin) | 500 | Cr8O12 | 9.686 | 16 | −250.62409 |  | 0.5019 |
| VASP | r2scan+rvv10 (spin) | 600 | Cr4O6 | 9.569 | 10 | −125.51719 | 0.011 | 0.0075 |
| VASP | r2scan+rvv10 (spin) | 600 | Cr8O12 | 9.587 | 8 | −250.88161 | 0.012 | 0.0080 |
| VASP | r2scan+rvv10 (spin) | 500 | Ru2O4 | 10.396 | 15 | −80.16348 |  | 0.1386 |
| VASP | r2scan+rvv10 | 600 | Ru2O4 | 10.327 | 24 | −80.19025 | −0.016 | 0.0177 |
| VASP | r2scan+rvv10 (spin) | 500 | Ru2O4 | 10.327 | 33 | −80.16431 |  | 0.0301 |
| VASP | r2scan+rvv10 | 500 | Ru2O4 | 10.327 | 33 | −80.16432 |  | 0.0307 |
| VASP | r2scan+rvv10 (spin) | 500 | Ru2O4 | 10.327 | 33 | −80.23112 |  | 0.1119 |
| VASP | r2scan+rvv10 (spin) | 500 | Ru4O8 | 10.327 | 18 | −160.34612 |  | 0.3555 |
| VASP | r2scan+rvv10 (spin) | 500 | Ru4O8 | 10.327 | 32 | −160.32042 |  | 0.1981 |
| VASP | r2scan+rvv10 (spin) | 500 | Ru4O8 | 10.327 | 17 | −160.34829 |  | 0.3840 |
| VASP | r2scan+rvv10 (spin) | 600 | Ru4O8 | 10.333 | 13 | −160.41013 | 0.023 | 0.0025 |
| VASP | r2scan+rvv10 (spin) | 600 | Ru4O8 | 10.324 | 13 | −160.40812 | −0.027 | 0.0008 |
| VASP | r2scan+rvv10 (spin) | 600 | Ru2O4 | 10.422 | 24 | −80.24957 | 0.023 | 0.0257 |
| VASP | r2scan+rvv10 (spin) | 600 | Ru2O4 | 10.422 | 84 | −80.25477 | −0.007 | 0.0274 |
| VASP | r2scan+rvv10 (spin) | 500 | Ga3P3O12 | 12.837 | 7 | −170.63745 |  | 0.0996 |
| VASP | r2scan+rvv10 | 600 | Ga3P3O12 | 12.415 | 7 | −170.71620 | −0.030 | 0.0387 |
| VASP | r2scan+rvv10 | 600 | Ga3P3O12 | 12.415 | 17 | −170.71619 | −0.077 | 0.0384 |
| VASP | r2scan+rvv10 (spin) | 500 | Ga3P1O7 | 11.078 | 12 | −106.83253 |  | 0.0940 |
| VASP | r2scan+rvv10 | 600 | Ga3P1O7 | 10.997 | 6 | −106.85677 | 0.046 | 0.0109 |
| VASP | r2scan+rvv10 | 600 | Ga3P1O7 | 10.997 | 28 | −106.85990 | 0.076 | 0.0090 |
| VASP | r2scan+rvv10 (spin) | 500 | Li6P2O8 | 9.560 | 12 | −130.10770 |  | 0.0732 |
| VASP | r2scan+rvv10 | 600 | Li6P2O8 | 9.485 | 10 | −130.15363 | 0.030 | 0.0209 |
| VASP | r2scan+rvv10 | 600 | Li6P2O8 | 9.485 | 36 | −130.15378 | 0.026 | 0.0209 |
| VASP | r2scan+rvv10 (spin) | 500 | Cr4Ga1Li1O8 | 10.100 | 8 | −161.07463 |  | 0.0836 |
| VASP | r2scan+rvv10 (spin) | 600 | Cr4Ga1Li1O8 | 10.043 | 4 | −161.13364 | −0.014 | 0.0043 |
| VASP | r2scan+rvv10 | 500 | Cr4Ga1Li1O8 | 10.043 | 4 | −152.74038 |  | 1.2650 |
| VASP | r2scan+rvv10 (spin) | 500 | Cr4Ga1Li1O8 | 10.043 | 4 | −161.07245 |  | 0.0274 |
| VASP | r2scan+rvv10 (spin) | 500 | Cr4Ga1Li1O8 | 10.043 | 6 | −161.27112 |  | 0.2215 |
| VASP | r2scan+rvv10 (spin) | 500 | Cr8Ga2Li2O16 | 10.043 | 10 | −322.38817 |  | 0.4610 |
| VASP | r2scan+rvv10 (spin) | 500 | Cr4Ga1Li1O8 | 10.043 | 8 | −161.07389 |  | 0.0237 |
| VASP | r2scan+rvv10 (spin) | 500 | Cr8Ga2Li2O16 | 10.043 | 12 | −322.56175 |  | 0.2473 |
| VASP | r2scan+rvv10 (spin) | 600 | Cr8Ga2Li2O16 | 9.938 | 8 | −322.73669 | 0.041 | 0.0137 |
| VASP | r2scan+rvv10 (spin) | 600 | Cr8Ga2Li2O16 | 9.938 | 18 | −322.73952 | −0.006 | 0.0127 |
